# Powder patterns and thermal motion: BaEuZnBr6, polymorph S403

DFT here is VASP in r²SCAN+rVV10.

The nominal charges in BaEuZnBr6 are Ba +2, Eu +2, Zn +2 and Br -1.

Conventional cell of polymorph S403 at 300 K, from DFT's static cell and the learned potential's expansion by zero-point and thermal motion together
| Space group | a (Å) | b | c | α (°) | β | γ |
| --- | --- | --- | --- | --- | --- | --- |
| P1 | 7.194 | 9.601 | 10.096 | 107.8 | 103.9 | 105.6 |

Its highest X-ray peaks from 2θ = 3.1° to 70°, simulated for a wavelength of 1.5406 Å and lines 0.12° wide, each given by the reflection that adds the most at its top, and how far the learned potential's own cell would shift that
| h k l | d (Å) | 2θ (°) | Peak's height (highest = 100) | Shift in 2θ (°) |
| --- | --- | --- | --- | --- |
| 1 2 −2 | 3.334 | 26.72 | 99 | −0.22 |
| 1 1 −3 | 3.245 | 27.47 | 52 | −0.07 |
| 1 −3 0 | 3.040 | 29.36 | 100 | 0.15 |
| 0 0 3 | 3.000 | 29.75 | 47 | 0.14 |
| 2 −2 1 | 2.982 | 29.94 | 76 | 0.06 |
| −1 2 2 | 2.898 | 30.83 | 44 | 0.18 |

Mean square displacements in S403 at 300 K, in the learned potential (Å²)
| Zn | Br | Ba | Eu |
| --- | --- | --- | --- |
| 0.0274 | 0.0310 | 0.0264 | 0.0268 |

Limits and warnings
Texture, absorption, anomalous scattering and diffuse scattering are left out.
The neutron pattern is the nuclei's alone, with no magnetic lines.
Neutrons are strongly absorbed by natural Eu, and that absorption is left out.
With the force constants interpolated between the supercell's own wave vectors, S403 has imaginary modes down to 0.17i THz, which are left out of any sum that meets them. At q = (−1/7, −1/21, 4/21) in the conventional cell's reciprocal axes, interpolation gives 0.17i THz, and a supercell that holds that wave vector gives 0.27 THz. So that mode is an artefact of the interpolation.
In S403 46% of the rms force at 600 K isn't harmonic, so its values at that temperature and above are rough.
No separate long-range electric term is added to the phonons, so the splitting of longitudinal from transverse optical modes is missing at Γ and rough near it.
